# A comparison of methods: Na15TaVSbO15

The nominal charges in Na15TaVSbO15 are Na +1, Ta +5, V +5, Sb +5 and O -2.

VASP's OUTCAR for polymorph F2, relaxed in r2SCAN+D3(BJ)
  FREE ENERGIE OF THE ION-ELECTRON SYSTEM (eV)
  ---------------------------------------------------
  free  energy   TOTEN  =      -306.44829515 eV
  energy  without entropy=     -306.44829515  energy(sigma->0) =     -306.44829515
 Edisp (eV)   -3.46006
  in kB      -1.51372    -1.56310    -1.55153     0.02108    -0.00193    -0.04129
  external pressure =       -1.54 kB  Pullay stress =        0.00 kB
 VOLUME and BASIS-vectors are now :
 -----------------------------------------------------------------------------
  energy-cutoff  :      600.00
  volume of cell :      438.20
      direct lattice vectors                 reciprocal lattice vectors
     5.695289536  0.000551129  0.000478547     0.175591331 -0.048494136 -0.034982315
     2.560494995  9.268866668  0.003288523    -0.000006005  0.107908451 -0.052811602
     2.776405517  4.063629117  8.302782659    -0.000010118 -0.000039945  0.120464482
  length of vectors
     5.695289583  9.616030093  9.651824133     0.185493285  0.120138667  0.120464489

VASP's OUTCAR for polymorph F2, relaxed in r2SCAN+D4
  FREE ENERGIE OF THE ION-ELECTRON SYSTEM (eV)
  ---------------------------------------------------
  free  energy   TOTEN  =      -304.23635627 eV
  energy  without entropy=     -304.23635627  energy(sigma->0) =     -304.23635627
  Edisp (eV):   -1.21531
  in kB      -1.50965    -1.56200    -1.49799     0.00336    -0.02895    -0.02143
  external pressure =       -1.52 kB  Pullay stress =        0.00 kB
 VOLUME and BASIS-vectors are now :
 -----------------------------------------------------------------------------
  energy-cutoff  :      600.00
  volume of cell :      444.26
      direct lattice vectors                 reciprocal lattice vectors
     5.719191593 -0.002429523 -0.000324026     0.174827453 -0.048167181 -0.034800183
     2.566385526  9.313320723  0.002248271     0.000042635  0.107374027 -0.052560270
     2.784758197  4.081630715  8.340517630     0.000006780 -0.000030815  0.119909451
  length of vectors
     5.719192119  9.660449400  9.694267473     0.184650395  0.119548172  0.119909456

VASP's OUTCAR for polymorph F1, relaxed in r2SCAN+D3(BJ)
  FREE ENERGIE OF THE ION-ELECTRON SYSTEM (eV)
  ---------------------------------------------------
  free  energy   TOTEN  =      -306.47171357 eV
  energy  without entropy=     -306.47171357  energy(sigma->0) =     -306.47171357
 Edisp (eV)   -3.48304
  in kB      -1.30351    -1.33354    -1.37559     0.00000    -0.00000     0.04225
  external pressure =       -1.34 kB  Pullay stress =        0.00 kB
 VOLUME and BASIS-vectors are now :
 -----------------------------------------------------------------------------
  energy-cutoff  :      600.00
  volume of cell :      435.36
      direct lattice vectors                 reciprocal lattice vectors
    -1.785322053 -0.000000000  5.392981637     0.000050409 -0.000000000  0.185442871
     8.288476550 -4.870296145 -0.002253080     0.060330146 -0.102663162  0.019972020
     8.288476550  4.870296145 -0.002253080     0.060330146  0.102663162  0.019972020
  length of vectors
     5.680812070  9.613461038  9.613461038     0.185442878  0.120740767  0.120740767

VASP's OUTCAR for polymorph F1, relaxed in r2SCAN+D4
  FREE ENERGIE OF THE ION-ELECTRON SYSTEM (eV)
  ---------------------------------------------------
  free  energy   TOTEN  =      -304.24513576 eV
  energy  without entropy=     -304.24513576  energy(sigma->0) =     -304.24513576
  Edisp (eV):   -1.22216
  in kB      -1.57315    -1.58584    -1.58865     0.00000    -0.00000     0.02345
  external pressure =       -1.58 kB  Pullay stress =        0.00 kB
 VOLUME and BASIS-vectors are now :
 -----------------------------------------------------------------------------
  energy-cutoff  :      600.00
  volume of cell :      441.57
      direct lattice vectors                 reciprocal lattice vectors
    -1.788864652  0.000000000  5.418667760    -0.000102022 -0.000000000  0.184513526
     8.325665377 -4.893079791  0.004603461     0.060044300 -0.102185131  0.019822423
     8.325665377  4.893079791  0.004603461     0.060044300  0.102185131  0.019822423
  length of vectors
     5.706312034  9.657067619  9.657067619     0.184513555  0.120166748  0.120166748

VASP's OUTCAR for polymorph F3, relaxed in r2SCAN+D3(BJ)
  FREE ENERGIE OF THE ION-ELECTRON SYSTEM (eV)
  ---------------------------------------------------
  free  energy   TOTEN  =      -306.35959903 eV
  energy  without entropy=     -306.35959903  energy(sigma->0) =     -306.35959903
 Edisp (eV)   -3.46144
  in kB      -1.48106    -1.59050    -1.56464     0.02099    -0.01719     0.00604
  external pressure =       -1.55 kB  Pullay stress =        0.00 kB
 VOLUME and BASIS-vectors are now :
 -----------------------------------------------------------------------------
  energy-cutoff  :      600.00
  volume of cell :      438.11
      direct lattice vectors                 reciprocal lattice vectors
     5.657056855  0.000957435 -0.002657849     0.176764872 -0.050428158 -0.029855336
     2.630685563  9.224101833 -0.004745059    -0.000043006  0.108396904 -0.052488164
     2.577461667  4.065396246  8.393616476     0.000055949  0.000045311  0.119099031
  length of vectors
     5.657057560  9.591901984  9.675926459     0.186226099  0.120436281  0.119099053

VASP's OUTCAR for polymorph F3, relaxed in r2SCAN+D4
  FREE ENERGIE OF THE ION-ELECTRON SYSTEM (eV)
  ---------------------------------------------------
  free  energy   TOTEN  =      -304.14966369 eV
  energy  without entropy=     -304.14966369  energy(sigma->0) =     -304.14966369
  Edisp (eV):   -1.21740
  in kB      -1.47059    -1.45441    -1.54753    -0.02754     0.03921    -0.00782
  external pressure =       -1.49 kB  Pullay stress =        0.00 kB
 VOLUME and BASIS-vectors are now :
 -----------------------------------------------------------------------------
  energy-cutoff  :      600.00
  volume of cell :      444.25
      direct lattice vectors                 reciprocal lattice vectors
     5.682363525 -0.002699588 -0.001329826     0.175952370 -0.050056777 -0.029730019
     2.636484472  9.266731340  0.001109645     0.000039024  0.107908077 -0.052306043
     2.588348274  4.088048759  8.435631104     0.000027733 -0.000022086  0.118546970
  length of vectors
     5.682364322  9.634488120  9.724791081     0.185334270  0.119916957  0.118546975

VASP's OUTCAR for polymorph S5, relaxed in r2SCAN+D3(BJ)
  FREE ENERGIE OF THE ION-ELECTRON SYSTEM (eV)
  ---------------------------------------------------
  free  energy   TOTEN  =      -306.32427576 eV
  energy  without entropy=     -306.32427576  energy(sigma->0) =     -306.32427576
 Edisp (eV)   -3.45488
  in kB      -1.45104    -1.56861    -1.38239    -0.00000    -0.00000    -0.06234
  external pressure =       -1.47 kB  Pullay stress =        0.00 kB
 VOLUME and BASIS-vectors are now :
 -----------------------------------------------------------------------------
  energy-cutoff  :      600.00
  volume of cell :      438.96
      direct lattice vectors                 reciprocal lattice vectors
    -1.590234849  0.000000000  5.454215607    -0.000025000 -0.000000000  0.183337132
     8.277570701 -4.861171876  0.001128719     0.060401794 -0.102855857  0.017610789
     8.277570701  4.861171876  0.001128719     0.060401794  0.102855857  0.017610789
  length of vectors
     5.681312767  9.599435920  9.599435920     0.183337133  0.120572982  0.120572982

VASP's OUTCAR for polymorph S5, relaxed in r2SCAN+D4
  FREE ENERGIE OF THE ION-ELECTRON SYSTEM (eV)
  ---------------------------------------------------
  free  energy   TOTEN  =      -304.11847989 eV
  energy  without entropy=     -304.11847989  energy(sigma->0) =     -304.11847989
  Edisp (eV):   -1.21613
  in kB      -1.48057    -1.47839    -1.39538     0.00000    -0.00000     0.04443
  external pressure =       -1.45 kB  Pullay stress =        0.00 kB
 VOLUME and BASIS-vectors are now :
 -----------------------------------------------------------------------------
  energy-cutoff  :      600.00
  volume of cell :      444.90
      direct lattice vectors                 reciprocal lattice vectors
    -1.595795929  0.000000000  5.481015349    -0.000088041 -0.000000000  0.182422314
     8.316394190 -4.879521305  0.004013688     0.060113763 -0.102469068  0.017502104
     8.316394190  4.879521305  0.004013688     0.060113763  0.102469068  0.017502104
  length of vectors
     5.708598243  9.642207040  9.642207040     0.182422335  0.120082880  0.120082880

VASP's OUTCAR for polymorph S4, relaxed in r2SCAN+D3(BJ)
  FREE ENERGIE OF THE ION-ELECTRON SYSTEM (eV)
  ---------------------------------------------------
  free  energy   TOTEN  =      -306.30691458 eV
  energy  without entropy=     -306.30691458  energy(sigma->0) =     -306.30691458
 Edisp (eV)   -3.43698
  in kB      -1.47867    -1.17018    -1.12906    -0.01917     0.01710    -0.02465
  external pressure =       -1.26 kB  Pullay stress =        0.00 kB
 VOLUME and BASIS-vectors are now :
 -----------------------------------------------------------------------------
  energy-cutoff  :      600.00
  volume of cell :      440.96
      direct lattice vectors                 reciprocal lattice vectors
     6.410046818  0.000704442 -0.001197812     0.156009240  0.028813335  0.039098108
    -1.581258892  8.559790232  0.001404075    -0.000003698  0.116816587  0.048912324
    -1.392558180 -3.364966791  8.036395567     0.000023254 -0.000016115  0.124431177
  length of vectors
     6.410046969  8.704618916  8.823030856     0.163394472  0.126643319  0.124431180

VASP's OUTCAR for polymorph S4, relaxed in r2SCAN+D4
  FREE ENERGIE OF THE ION-ELECTRON SYSTEM (eV)
  ---------------------------------------------------
  free  energy   TOTEN  =      -304.11287072 eV
  energy  without entropy=     -304.11287072  energy(sigma->0) =     -304.11287072
  Edisp (eV):   -1.20881
  in kB      -2.09281    -1.50882    -1.74096    -0.09439    -0.02146    -0.03386
  external pressure =       -1.78 kB  Pullay stress =        0.00 kB
 VOLUME and BASIS-vectors are now :
 -----------------------------------------------------------------------------
  energy-cutoff  :      600.00
  volume of cell :      447.23
      direct lattice vectors                 reciprocal lattice vectors
     6.432607267  0.000622017 -0.001522660     0.155464398  0.028685934  0.038918296
    -1.586937626  8.605594851 -0.003782917     0.000000295  0.116224946  0.048726933
    -1.397816950 -3.387897538  8.080923593     0.000029294  0.000059813  0.123778375
  length of vectors
     6.432607477  8.750694148  8.873165617     0.162808770  0.126025998  0.123778393

VASP's OUTCAR for polymorph S4, relaxed in r2SCAN+rVV10
  FREE ENERGIE OF THE ION-ELECTRON SYSTEM (eV)
  ---------------------------------------------------
  free  energy   TOTEN  =      -294.76515415 eV
  energy  without entropy=     -294.76515415  energy(sigma->0) =     -294.76515415
  in kB      -1.57848    -1.23223    -1.27623     0.02470     0.04521    -0.04173
  external pressure =       -1.36 kB  Pullay stress =        0.00 kB
 VOLUME and BASIS-vectors are now :
 -----------------------------------------------------------------------------
  energy-cutoff  :      600.00
  volume of cell :      444.38
      direct lattice vectors                 reciprocal lattice vectors
     6.424659915  0.002872728  0.003474035     0.155616261  0.028752814  0.039104227
    -1.589654275  8.581878356  0.015929290    -0.000078562  0.116419067  0.049019021
    -1.396694170 -3.391138161  8.051638143    -0.000066988 -0.000242728  0.124084478
  length of vectors
     6.424661497  8.727880073  8.847567430     0.163010078  0.126318129  0.124084733

VASP's OUTCAR for polymorph S7, relaxed in r2SCAN+D3(BJ)
  FREE ENERGIE OF THE ION-ELECTRON SYSTEM (eV)
  ---------------------------------------------------
  free  energy   TOTEN  =      -306.35979361 eV
  energy  without entropy=     -306.35979361  energy(sigma->0) =     -306.35979361
 Edisp (eV)   -3.48812
  in kB      -1.71467    -1.30780    -1.73689     0.00000    -0.00000    -0.00366
  external pressure =       -1.59 kB  Pullay stress =        0.00 kB
 VOLUME and BASIS-vectors are now :
 -----------------------------------------------------------------------------
  energy-cutoff  :      600.00
  volume of cell :      434.59
      direct lattice vectors                 reciprocal lattice vectors
    -1.323118947  0.000000000  6.260052063     0.000008030 -0.000000000  0.159744777
     7.129146343 -4.868934486 -0.000358343     0.070135369 -0.102691873  0.014823748
     7.129146343  4.868934486 -0.000358343     0.070135369  0.102691873  0.014823748
  length of vectors
     6.398351005  8.633148368  8.633148368     0.159744778  0.125237112  0.125237112

VASP's OUTCAR for polymorph S7, relaxed in r2SCAN+D4
  FREE ENERGIE OF THE ION-ELECTRON SYSTEM (eV)
  ---------------------------------------------------
  free  energy   TOTEN  =      -304.13092501 eV
  energy  without entropy=     -304.13092501  energy(sigma->0) =     -304.13092501
  Edisp (eV):   -1.22321
  in kB      -1.59373    -1.25825    -1.69862     0.00000    -0.00000    -0.00644
  external pressure =       -1.52 kB  Pullay stress =        0.00 kB
 VOLUME and BASIS-vectors are now :
 -----------------------------------------------------------------------------
  energy-cutoff  :      600.00
  volume of cell :      441.04
      direct lattice vectors                 reciprocal lattice vectors
    -1.332728680  0.000000000  6.280155803    -0.000029868 -0.000000000  0.159225380
     7.188984990 -4.884245584  0.001348537     0.069548079 -0.102369955  0.014758984
     7.188984990  4.884245584  0.001348537     0.069548079  0.102369955  0.014758984
  length of vectors
     6.420009552  8.691223270  8.691223270     0.159225383  0.124636955  0.124636955

VASP's OUTCAR for polymorph S7, relaxed in r2SCAN+rVV10
  FREE ENERGIE OF THE ION-ELECTRON SYSTEM (eV)
  ---------------------------------------------------
  free  energy   TOTEN  =      -294.79555922 eV
  energy  without entropy=     -294.79555922  energy(sigma->0) =     -294.79555922
  in kB      -0.88435    -0.68357    -1.14341    -0.00000     0.00000     0.13432
  external pressure =       -0.90 kB  Pullay stress =        0.00 kB
 VOLUME and BASIS-vectors are now :
 -----------------------------------------------------------------------------
  energy-cutoff  :      600.00
  volume of cell :      437.94
      direct lattice vectors                 reciprocal lattice vectors
    -1.325237270 -0.000000000  6.269772972     0.000110424 -0.000000000  0.159518748
     7.165636903 -4.874674683 -0.004960274     0.069787679 -0.102570947  0.014750970
     7.165636903  4.874674683 -0.004960274     0.069787679  0.102570947  0.014750970
  length of vectors
     6.408299848  8.666535068  8.666535068     0.159518787  0.124934825  0.124934825

VASP's OUTCAR for polymorph S9, relaxed in r2SCAN+D3(BJ)
  FREE ENERGIE OF THE ION-ELECTRON SYSTEM (eV)
  ---------------------------------------------------
  free  energy   TOTEN  =      -306.36236951 eV
  energy  without entropy=     -306.36236951  energy(sigma->0) =     -306.36236951
 Edisp (eV)   -3.52603
  in kB      -1.64311    -1.51686    -1.45209     0.00000    -0.00000     0.07397
  external pressure =       -1.54 kB  Pullay stress =        0.00 kB
 VOLUME and BASIS-vectors are now :
 -----------------------------------------------------------------------------
  energy-cutoff  :      600.00
  volume of cell :      430.12
      direct lattice vectors                 reciprocal lattice vectors
     5.238969169 -4.829924477  0.002318711     0.095418891 -0.103521287  0.044581324
     5.238969169  4.829924477  0.002318711     0.095418891  0.103521287  0.044581324
    -3.970063338  0.000000000  8.497258711    -0.000052075 -0.000000000  0.117660682
  length of vectors
     7.125656025  7.125656025  9.378955619     0.147678421  0.147678421  0.117660694

VASP's OUTCAR for polymorph S9, relaxed in r2SCAN+D4
  FREE ENERGIE OF THE ION-ELECTRON SYSTEM (eV)
  ---------------------------------------------------
  free  energy   TOTEN  =      -304.10753264 eV
  energy  without entropy=     -304.10753264  energy(sigma->0) =     -304.10753264
  Edisp (eV):   -1.23764
  in kB      -1.32346    -1.27678    -1.39486     0.00000    -0.00000    -0.05795
  external pressure =       -1.33 kB  Pullay stress =        0.00 kB
 VOLUME and BASIS-vectors are now :
 -----------------------------------------------------------------------------
  energy-cutoff  :      600.00
  volume of cell :      435.96
      direct lattice vectors                 reciprocal lattice vectors
     5.259440456 -4.848822613 -0.002865111     0.095091347 -0.103117816  0.044422505
     5.259440456  4.848822613 -0.002865111     0.095091347  0.103117816  0.044422505
    -3.994006387  0.000000000  8.549617909     0.000063733 -0.000000000  0.116994065
  length of vectors
     7.153516817  7.153516817  9.436527614     0.147136016  0.147136016  0.116994082

VASP's OUTCAR for polymorph S9, relaxed in r2SCAN+rVV10
  FREE ENERGIE OF THE ION-ELECTRON SYSTEM (eV)
  ---------------------------------------------------
  free  energy   TOTEN  =      -294.78757060 eV
  energy  without entropy=     -294.78757060  energy(sigma->0) =     -294.78757060
  in kB      -1.10891    -1.22027    -1.03462     0.00000     0.00000     0.05400
  external pressure =       -1.12 kB  Pullay stress =        0.00 kB
 VOLUME and BASIS-vectors are now :
 -----------------------------------------------------------------------------
  energy-cutoff  :      600.00
  volume of cell :      433.17
      direct lattice vectors                 reciprocal lattice vectors
     5.250203466 -4.840071959  0.012793570     0.095125409 -0.103304249  0.044729471
     5.250203466  4.840071959  0.012793570     0.095125409  0.103304249  0.044729471
    -4.003118104 -0.000000000  8.513363470    -0.000285902  0.000000000  0.117327952
  length of vectors
     7.140805044  7.140805044  9.407566748     0.147381603  0.147381603  0.117328300

VASP's OUTCAR for polymorph S8, relaxed in r2SCAN+D3(BJ)
  FREE ENERGIE OF THE ION-ELECTRON SYSTEM (eV)
  ---------------------------------------------------
  free  energy   TOTEN  =      -306.41296271 eV
  energy  without entropy=     -306.41296271  energy(sigma->0) =     -306.41296271
 Edisp (eV)   -3.55436
  in kB      -1.69885    -1.30215    -1.18025    -0.02480     0.15866    -0.01144
  external pressure =       -1.39 kB  Pullay stress =        0.00 kB
 VOLUME and BASIS-vectors are now :
 -----------------------------------------------------------------------------
  energy-cutoff  :      600.00
  volume of cell :      426.62
      direct lattice vectors                 reciprocal lattice vectors
     6.359044879  0.002623481 -0.001134144     0.157252102  0.029298295  0.044118606
    -1.574257097  8.443949732  0.003669782    -0.000041293  0.118401882  0.042360648
    -1.699061258 -2.842606544  7.943688800     0.000022470 -0.000050516  0.125872829
  length of vectors
     6.359045521  8.589446196  8.606358862     0.165930905  0.125751469  0.125872841

VASP's OUTCAR for polymorph S8, relaxed in r2SCAN+D4
  FREE ENERGIE OF THE ION-ELECTRON SYSTEM (eV)
  ---------------------------------------------------
  free  energy   TOTEN  =      -304.13823341 eV
  energy  without entropy=     -304.13823341  energy(sigma->0) =     -304.13823341
  Edisp (eV):   -1.24408
  in kB      -2.28165    -1.88428    -1.96311    -0.04298     0.11469     0.04209
  external pressure =       -2.04 kB  Pullay stress =        0.00 kB
 VOLUME and BASIS-vectors are now :
 -----------------------------------------------------------------------------
  energy-cutoff  :      600.00
  volume of cell :      433.23
      direct lattice vectors                 reciprocal lattice vectors
     6.384148955  0.000808990  0.000539789     0.156630533  0.029234631  0.043902617
    -1.582894915  8.497860092 -0.011437357    -0.000018499  0.117730235  0.042348158
    -1.702856249 -2.873952922  7.989005127    -0.000010609  0.000166572  0.125229692
  length of vectors
     6.384149030  8.644033392  8.659302958     0.165273190  0.125115048  0.125229803

VASP's OUTCAR for polymorph S8, relaxed in r2SCAN+rVV10
  FREE ENERGIE OF THE ION-ELECTRON SYSTEM (eV)
  ---------------------------------------------------
  free  energy   TOTEN  =      -294.83600706 eV
  energy  without entropy=     -294.83600706  energy(sigma->0) =     -294.83600706
  in kB      -1.24130    -0.66410    -0.83212     0.24060    -0.05723    -0.10790
  external pressure =       -0.91 kB  Pullay stress =        0.00 kB
 VOLUME and BASIS-vectors are now :
 -----------------------------------------------------------------------------
  energy-cutoff  :      600.00
  volume of cell :      429.88
      direct lattice vectors                 reciprocal lattice vectors
     6.376224695 -0.002728982 -0.000528128     0.156848737  0.029140998  0.044050150
    -1.578377607  8.466914210  0.018892285     0.000054039  0.118021871  0.042569756
    -1.701624480 -2.869301673  7.957111627     0.000010282 -0.000278281  0.125575595
  length of vectors
     6.376225301  8.612796818  8.628096164     0.165502688  0.125464533  0.125575903

VASP's OUTCAR for polymorph S23, relaxed in r2SCAN+D3(BJ)
  FREE ENERGIE OF THE ION-ELECTRON SYSTEM (eV)
  ---------------------------------------------------
  free  energy   TOTEN  =      -306.20357460 eV
  energy  without entropy=     -306.20357460  energy(sigma->0) =     -306.20357460
 Edisp (eV)   -3.45089
  in kB      -1.23555    -1.51344    -1.33059     0.00743     0.07576     0.05532
  external pressure =       -1.36 kB  Pullay stress =        0.00 kB
 VOLUME and BASIS-vectors are now :
 -----------------------------------------------------------------------------
  energy-cutoff  :      600.00
  volume of cell :      439.34
      direct lattice vectors                 reciprocal lattice vectors
     5.753125775 -0.000109165 -0.004113269     0.173795346 -0.016418693 -0.032023789
     0.674561205  7.134557669  0.002981680    -0.000022461  0.140179666 -0.035135729
     2.225667973  2.683096511 10.703224276     0.000066796 -0.000045361  0.093427272
  length of vectors
     5.753127246  7.166376689 11.256625369     0.177482165  0.144515947  0.093427306

VASP's OUTCAR for polymorph S23, relaxed in r2SCAN+D4
  FREE ENERGIE OF THE ION-ELECTRON SYSTEM (eV)
  ---------------------------------------------------
  free  energy   TOTEN  =      -304.00024817 eV
  energy  without entropy=     -304.00024817  energy(sigma->0) =     -304.00024817
  Edisp (eV):   -1.21270
  in kB      -2.18088    -2.04370    -2.11034     0.01435     0.02105    -0.12444
  external pressure =       -2.11 kB  Pullay stress =        0.00 kB
 VOLUME and BASIS-vectors are now :
 -----------------------------------------------------------------------------
  energy-cutoff  :      600.00
  volume of cell :      445.93
      direct lattice vectors                 reciprocal lattice vectors
     5.780594695 -0.002353558 -0.000376082     0.172983868 -0.016295843 -0.031958322
     0.674999770  7.165185419  0.000041845     0.000054553  0.139558794 -0.034866240
     2.242237782  2.688752751 10.765755285     0.000006043 -0.000001112  0.092886139
  length of vectors
     5.780595186  7.196909530 11.320711483     0.176664392  0.143848235  0.092886139

VASP's OUTCAR for polymorph S23, relaxed in r2SCAN+rVV10
  FREE ENERGIE OF THE ION-ELECTRON SYSTEM (eV)
  ---------------------------------------------------
  free  energy   TOTEN  =      -294.64979211 eV
  energy  without entropy=     -294.64979211  energy(sigma->0) =     -294.64979211
  in kB      -0.83822    -0.62341    -0.49221    -0.18147    -0.00387    -0.02268
  external pressure =       -0.65 kB  Pullay stress =        0.00 kB
 VOLUME and BASIS-vectors are now :
 -----------------------------------------------------------------------------
  energy-cutoff  :      600.00
  volume of cell :      442.48
      direct lattice vectors                 reciprocal lattice vectors
     5.767712298  0.009326540 -0.005561189     0.173373910 -0.016106780 -0.032257105
     0.664845393  7.152543539  0.001934513    -0.000259819  0.139844004 -0.034938604
     2.245040534  2.684035240 10.726328065     0.000089935 -0.000033572  0.093218126
  length of vectors
     5.767722520  7.183376797 11.282657751     0.177083206  0.144142704  0.093218175

VASP's OUTCAR for polymorph S19, relaxed in r2SCAN+D3(BJ)
  FREE ENERGIE OF THE ION-ELECTRON SYSTEM (eV)
  ---------------------------------------------------
  free  energy   TOTEN  =      -306.21116185 eV
  energy  without entropy=     -306.21116185  energy(sigma->0) =     -306.21116185
 Edisp (eV)   -3.45291
  in kB      -0.93110    -1.17216    -0.95944     0.25325     0.06496    -0.08450
  external pressure =       -1.02 kB  Pullay stress =        0.00 kB
 VOLUME and BASIS-vectors are now :
 -----------------------------------------------------------------------------
  energy-cutoff  :      600.00
  volume of cell :      439.04
      direct lattice vectors                 reciprocal lattice vectors
     5.737859885  0.004831091 -0.002309734     0.174282260 -0.017444166 -0.033375539
     0.713198974  7.104010645  0.011217487    -0.000132794  0.140834649 -0.035314075
     2.334129428  2.704059803 10.775175325     0.000037497 -0.000150355  0.092835524
  length of vectors
     5.737862384  7.139730097 11.351850197     0.178304603  0.145194696  0.092835653

VASP's OUTCAR for polymorph S19, relaxed in r2SCAN+D4
  FREE ENERGIE OF THE ION-ELECTRON SYSTEM (eV)
  ---------------------------------------------------
  free  energy   TOTEN  =      -304.00812041 eV
  energy  without entropy=     -304.00812041  energy(sigma->0) =     -304.00812041
  Edisp (eV):   -1.21090
  in kB      -1.76732    -1.81635    -1.78144     0.03778    -0.02643    -0.03984
  external pressure =       -1.79 kB  Pullay stress =        0.00 kB
 VOLUME and BASIS-vectors are now :
 -----------------------------------------------------------------------------
  energy-cutoff  :      600.00
  volume of cell :      446.33
      direct lattice vectors                 reciprocal lattice vectors
     5.771524612 -0.005465173  0.004520991     0.173274448 -0.017096248 -0.033438074
     0.704596322  7.141500309 -0.000129244     0.000159910  0.140010190 -0.034891245
     2.355835677  2.696047101 10.829386885    -0.000072336  0.000008808  0.092354874
  length of vectors
     5.771528971  7.176174654 11.405886726     0.177297548  0.144292335  0.092354903

VASP's OUTCAR for polymorph S19, relaxed in r2SCAN+rVV10
  FREE ENERGIE OF THE ION-ELECTRON SYSTEM (eV)
  ---------------------------------------------------
  free  energy   TOTEN  =      -294.65963273 eV
  energy  without entropy=     -294.65963273  energy(sigma->0) =     -294.65963273
  in kB      -1.71891    -1.59499    -1.53152     0.06217     0.11961    -0.16183
  external pressure =       -1.62 kB  Pullay stress =        0.00 kB
 VOLUME and BASIS-vectors are now :
 -----------------------------------------------------------------------------
  energy-cutoff  :      600.00
  volume of cell :      443.14
      direct lattice vectors                 reciprocal lattice vectors
     5.755470408  0.026785597 -0.016677118     0.173725951 -0.016431567 -0.033912279
     0.676243324  7.131500762  0.008825280    -0.000753890  0.140337463 -0.034776188
     2.362219939  2.688596455 10.798479521     0.000268918 -0.000140071  0.092581678
  length of vectors
     5.755556898  7.163496774 11.376106272     0.177765984  0.144584076  0.092582174

VASP's OUTCAR for Na5VO5, relaxed in r2SCAN+D3(BJ)
  FREE ENERGIE OF THE ION-ELECTRON SYSTEM (eV)
  ---------------------------------------------------
  free  energy   TOTEN  =      -352.64252009 eV
  energy  without entropy=     -352.64252009  energy(sigma->0) =     -352.64252009
 Edisp (eV)   -4.42829
  in kB      -2.77665    -3.26604    -3.10471     0.00000     0.00000     0.00000
  external pressure =       -3.05 kB  Pullay stress =        0.00 kB
 VOLUME and BASIS-vectors are now :
 -----------------------------------------------------------------------------
  energy-cutoff  :      600.00
  volume of cell :      584.31
      direct lattice vectors                 reciprocal lattice vectors
    -5.689247332  0.000000000  0.000000000    -0.175770175 -0.000000000 -0.000000000
     0.000000000  0.000000000 -6.503140248    -0.000000000 -0.000000000 -0.153771864
     0.000000000-15.793138654  0.000000000    -0.000000000 -0.063318636 -0.000000000
  length of vectors
     5.689247332  6.503140248 15.793138654     0.175770175  0.153771864  0.063318636

VASP's OUTCAR for Na5VO5, relaxed in r2SCAN+D4
  FREE ENERGIE OF THE ION-ELECTRON SYSTEM (eV)
  ---------------------------------------------------
  free  energy   TOTEN  =      -349.78447920 eV
  energy  without entropy=     -349.78447920  energy(sigma->0) =     -349.78447920
  Edisp (eV):   -1.52709
  in kB      -2.88157    -3.23345    -2.99609     0.00000     0.00000     0.00000
  external pressure =       -3.04 kB  Pullay stress =        0.00 kB
 VOLUME and BASIS-vectors are now :
 -----------------------------------------------------------------------------
  energy-cutoff  :      600.00
  volume of cell :      592.86
      direct lattice vectors                 reciprocal lattice vectors
    -5.714299880  0.000000000  0.000000000    -0.174999566 -0.000000000 -0.000000000
     0.000000000  0.000000000 -6.534163754    -0.000000000 -0.000000000 -0.153041772
     0.000000000-15.878085079  0.000000000    -0.000000000 -0.062979887 -0.000000000
  length of vectors
     5.714299880  6.534163754 15.878085079     0.174999566  0.153041772  0.062979887

VASP's OUTCAR for Na2O, relaxed in r2SCAN+D3(BJ)
  FREE ENERGIE OF THE ION-ELECTRON SYSTEM (eV)
  ---------------------------------------------------
  free  energy   TOTEN  =       -17.6164580195 eV
  energy  without entropy=      -17.6164580195  energy(sigma->0) =      -17.61645802
 Edisp (eV)   -0.35362
  in kB      -0.00601    -0.00601    -0.00601     0.00000    -0.00000    -0.00000
  external pressure =       -0.01 kB  Pullay stress =        0.00 kB
 VOLUME and BASIS-vectors are now :
 -----------------------------------------------------------------------------
  energy-cutoff  :      600.00
  volume of cell :       40.20
      direct lattice vectors                 reciprocal lattice vectors
     0.000000000  2.719042663  2.719042663    -0.183888251  0.183888251  0.183888251
     2.719042663 -0.000000000  2.719042663     0.183888251 -0.183888251  0.183888251
     2.719042663  2.719042663 -0.000000000     0.183888251  0.183888251 -0.183888251
  length of vectors
     3.845307011  3.845307011  3.845307011     0.318503794  0.318503794  0.318503794

VASP's OUTCAR for Na2O, relaxed in r2SCAN+D4
  FREE ENERGIE OF THE ION-ELECTRON SYSTEM (eV)
  ---------------------------------------------------
  free  energy   TOTEN  =       -17.3373665270 eV
  energy  without entropy=      -17.3373665270  energy(sigma->0) =      -17.33736653
  Edisp (eV):   -0.07040
  in kB       0.16674     0.16674     0.16674     0.00000     0.00000    -0.00000
  external pressure =        0.17 kB  Pullay stress =        0.00 kB
 VOLUME and BASIS-vectors are now :
 -----------------------------------------------------------------------------
  energy-cutoff  :      600.00
  volume of cell :       40.99
      direct lattice vectors                 reciprocal lattice vectors
     0.000000000  2.736640494  2.736640494    -0.182705767  0.182705767  0.182705767
     2.736640494 -0.000000000  2.736640494     0.182705767 -0.182705767  0.182705767
     2.736640494  2.736640494 -0.000000000     0.182705767  0.182705767 -0.182705767
  length of vectors
     3.870194102  3.870194102  3.870194102     0.316455671  0.316455671  0.316455671

VASP's OUTCAR for Na5SbO5, relaxed in r2SCAN+D3(BJ)
  FREE ENERGIE OF THE ION-ELECTRON SYSTEM (eV)
  ---------------------------------------------------
  free  energy   TOTEN  =      -187.44031263 eV
  energy  without entropy=     -187.44031263  energy(sigma->0) =     -187.44031263
 Edisp (eV)   -2.35820
  in kB       0.60402     0.01025     0.63795     0.00000    -0.00000     0.05607
  external pressure =        0.42 kB  Pullay stress =        0.00 kB
 VOLUME and BASIS-vectors are now :
 -----------------------------------------------------------------------------
  energy-cutoff  :      600.00
  volume of cell :      295.30
      direct lattice vectors                 reciprocal lattice vectors
     3.149024121 -4.835972838  0.003025116     0.158730317 -0.103391813  0.051040337
     3.149024121  4.835972838  0.003025116     0.158730317  0.103391813  0.051040337
    -3.116703463 -0.000000000  9.692634498    -0.000099081 -0.000000000  0.103139265
  length of vectors
     5.770874748  5.770874748 10.181404814     0.196189440  0.196189440  0.103139312

VASP's OUTCAR for Na5SbO5, relaxed in r2SCAN+D4
  FREE ENERGIE OF THE ION-ELECTRON SYSTEM (eV)
  ---------------------------------------------------
  free  energy   TOTEN  =      -186.02176333 eV
  energy  without entropy=     -186.02176333  energy(sigma->0) =     -186.02176333
  Edisp (eV):   -0.91141
  in kB      -1.14456    -0.99327    -1.06063    -0.00000     0.00000    -0.09520
  external pressure =       -1.07 kB  Pullay stress =        0.00 kB
 VOLUME and BASIS-vectors are now :
 -----------------------------------------------------------------------------
  energy-cutoff  :      600.00
  volume of cell :      300.25
      direct lattice vectors                 reciprocal lattice vectors
     3.158931427 -4.888165273 -0.004641647     0.158356730 -0.102287867  0.051285802
     3.158931427  4.888165273 -0.004641647     0.158356730  0.102287867  0.051285802
    -3.150145572 -0.000000000  9.726800177     0.000151136 -0.000000000  0.102857680
  length of vectors
     5.820054041  5.820054041 10.224189885     0.195371173  0.195371173  0.102857791

VASP's OUTCAR for Na3TaO4, relaxed in r2SCAN+D3(BJ)
  FREE ENERGIE OF THE ION-ELECTRON SYSTEM (eV)
  ---------------------------------------------------
  free  energy   TOTEN  =      -428.18010935 eV
  energy  without entropy=     -428.18010935  energy(sigma->0) =     -428.18010935
 Edisp (eV)   -3.64835
  in kB      -2.05769    -2.03659    -2.09258    -0.00000    -0.00000     0.00885
  external pressure =       -2.06 kB  Pullay stress =        0.00 kB
 VOLUME and BASIS-vectors are now :
 -----------------------------------------------------------------------------
  energy-cutoff  :      600.00
  volume of cell :      378.95
      direct lattice vectors                 reciprocal lattice vectors
    -1.885922063  0.000000000  5.350954054    -0.000037986 -0.000000000  0.186869173
     5.507041044 -6.429391544  0.001119456     0.090786354 -0.077767857  0.031997283
     5.507041044  6.429391544  0.001119456     0.090786354  0.077767857  0.031997283
  length of vectors
     5.673571302  8.465493367  8.465493367     0.186869177  0.123749052  0.123749052

VASP's OUTCAR for Na3TaO4, relaxed in r2SCAN+D4
  FREE ENERGIE OF THE ION-ELECTRON SYSTEM (eV)
  ---------------------------------------------------
  free  energy   TOTEN  =      -425.93853650 eV
  energy  without entropy=     -425.93853650  energy(sigma->0) =     -425.93853650
  Edisp (eV):   -1.38135
  in kB      -2.13345    -2.15925    -2.10131    -0.00000    -0.00000    -0.03457
  external pressure =       -2.13 kB  Pullay stress =        0.00 kB
 VOLUME and BASIS-vectors are now :
 -----------------------------------------------------------------------------
  energy-cutoff  :      600.00
  volume of cell :      383.31
      direct lattice vectors                 reciprocal lattice vectors
    -1.894718167  0.000000000  5.375073666     0.000040652 -0.000000000  0.186058292
     5.526109262 -6.452897256 -0.001207390     0.090486541 -0.077484575  0.031896585
     5.526109262  6.452897256 -0.001207390     0.090486541  0.077484575  0.031896585
  length of vectors
     5.699243270  8.495749998  8.495749998     0.186058296  0.123325040  0.123325040
